# Phonons of Y9Al4 in DFT: Sr3Y13Al4

Calculated with VASP (r²SCAN+rVV10) and phonopy.

## The displacements

| Run | Atom | Displacement (Å) | Energy above the undisplaced cell (meV) | Restoring force over displacement (eV/Å²) | Electronic steps |
| --- | --- | --- | --- | --- | --- |
| 1 | Al 1 | 0.0105 −0.0105 −0.0135 | 1.06 | 5.019 | 11 |
| 2 | Al 1 | −0.0105 −0.0105 −0.0135 | 1.03 | 5.126 | 11 |
| 3 | Y 13 | 0.0105 −0.0105 −0.0135 | 0.76 | 4.907 | 11 |
| 4 | Y 13 | −0.0105 −0.0105 −0.0135 | 1.23 | 5.526 | 11 |
| 5 | Y 22 | 0.0105 −0.0105 −0.0135 | 1.15 | 5.582 | 10 |
| 6 | Y 25 | 0.0105 −0.0105 −0.0135 | 0.72 | 4.286 | 10 |
| 7 | Y 25 | −0.0105 −0.0105 −0.0135 | 1.03 | 4.737 | 11 |
| 8 | Al 1 | −0.0105 0.0105 0.0135 | 1.02 | 5.033 | 11 |
| 9 | Al 1 | 0.0105 0.0105 0.0135 | 1.07 | 5.021 | 11 |
| 10 | Y 13 | −0.0105 0.0105 0.0135 | 1.36 | 5.437 | 10 |
| 11 | Y 13 | 0.0105 0.0105 0.0135 | 1.04 | 5.578 | 11 |
| 12 | Y 25 | −0.0105 0.0105 0.0135 | 0.96 | 3.791 | 11 |
| 13 | Y 25 | 0.0105 0.0105 0.0135 | 1.04 | 5.321 | 11 |
| 14 | Y 22 | −0.0105 0.0105 0.0135 | 1.15 | 5.586 | 10 |

## The run that the report quotes

```
DAV:   4    -0.634212021094E+03   -0.18894E-01   -0.18285E-01  9816   0.890E-01    0.260E+00
DAV:   5    -0.634208668106E+03    0.33530E-02   -0.30007E-02  8848   0.344E-01    0.655E-01
DAV:   6    -0.634208769573E+03   -0.10147E-03   -0.35413E-03 10384   0.132E-01    0.241E-01
DAV:   7    -0.634208777014E+03   -0.74414E-05   -0.46679E-04  9848   0.467E-02    0.111E-01
DAV:   8    -0.634208760981E+03    0.16033E-04   -0.11231E-04 11032   0.271E-02    0.926E-02
DAV:   9    -0.634208775891E+03   -0.14910E-04   -0.44256E-05  9840   0.170E-02    0.318E-02
DAV:  10    -0.634208776746E+03   -0.85487E-06   -0.10577E-05  9392   0.719E-03
   1 F= -.63420878E+03 E0= -.63411309E+03  d E =-.191371E+00
```

```
  FREE ENERGIE OF THE ION-ELECTRON SYSTEM (eV)
  ---------------------------------------------------
  free  energy   TOTEN  =      -634.20877675 eV

  energy  without entropy=     -634.01740600  energy(sigma->0) =     -634.11309137
 POSITION                                       TOTAL-FORCE (eV/Angst)
 -----------------------------------------------------------------------------------
      9.06040     -1.35116    -12.65767        -0.018310      0.008184      0.036154
      3.16023     -7.25133    -10.12614        -0.001111     -0.003821      0.005846
      3.16023     -7.25133    -15.18921        -0.001202     -0.001437      0.001869
      4.54901     -3.16023    -10.12614         0.002405      0.002202      0.001251
      4.54901     -3.16023    -15.18921         0.001209      0.003091      0.002426
     -1.35116     -9.06040    -12.65767         0.002153      0.004581      0.003331
      7.25133      3.16023    -10.12614        -0.000429     -0.002242     -0.006546
      1.35116     -2.73994     -7.59461        -0.002881     -0.003328     -0.001460
      1.35116     -2.73994    -12.65768        -0.001702     -0.002744      0.001098
      2.73994      1.35116     -7.59461         0.005626      0.004976     -0.001526
      2.73994      1.35116    -12.65768         0.001677      0.002039     -0.001366
     -3.16023     -4.54901    -10.12614         0.000605      0.001925     -0.001509
      4.68524      3.74194     -7.58114         0.065702     -0.069747     -0.071428
     -1.20447     -2.16869     -5.06307         0.016687     -0.008568     -0.006332
     -1.20447     -2.16869    -10.12614         0.017304     -0.008764     -0.005631
      2.16869     -1.20447    -10.12614         0.002147      0.012243     -0.000673
      2.16869     -1.20447    -15.18921        -0.009431      0.008749     -0.003398
      2.16869     -1.20447     -5.06307         0.000685      0.011437     -0.001779
      7.10464     -3.73148    -12.65768        -0.015853      0.010564      0.000702
      7.10464     -3.73148    -17.72075        -0.015593      0.007823     -0.001740
      1.20447     -9.63165    -15.18921        -0.017808      0.007843      0.000513
      0.00000      0.00000     -2.53153        -0.001410     -0.003662      0.005310
      0.00000      0.00000     -7.59460        -0.000048     -0.000871      0.000569
     -0.00000     -0.00000    -12.65768         0.005483      0.006437      0.010949
      7.07779     -1.45053    -10.12614         0.018139     -0.002419      0.001672
      7.07779     -1.45053    -15.18921         0.005722     -0.004669     -0.001485
      1.17762     -7.35070    -12.65768         0.018665     -0.004342      0.001057
      3.73148     -4.69570    -17.72074        -0.003254     -0.010759      0.004584
      3.73148     -4.69570     -7.59460        -0.005809      0.006756      0.001551
      3.73148     -4.69570    -12.65767        -0.002107     -0.010352      0.002659
      4.44964     -1.17762     -7.59460         0.000079     -0.040669     -0.001020
      4.44964     -1.17762    -12.65767         0.001199     -0.037895     -0.000315
     -1.45053     -7.07779    -10.12614         0.001318     -0.038005     -0.000408
      7.35070      1.17762    -12.65768        -0.000543      0.037683      0.000733
      1.45053     -4.72255    -10.12614        -0.000324      0.040230      0.001903
      1.45053     -4.72255    -15.18921        -0.010641      0.045537      0.001164
      4.72255      1.45053    -10.12614        -0.020031      0.022630      0.020653
     -1.17762     -4.44964     -7.59460        -0.019696      0.005514     -0.000580
     -1.17762     -4.44964    -12.65767        -0.018623      0.003849      0.001207
 -----------------------------------------------------------------------------------
    total drift:                                0.000024      0.000048      0.000019
```

## Frequencies at the wave vectors that the supercell holds, in THz

(0.333, −0.333, 0.333): 1.60 1.60 1.67 2.25 2.26 2.58 2.58 2.62 2.74 2.81 3.01 3.01 3.04 3.22 3.22 3.40 3.61 3.61 3.70 3.78 3.80 3.80 4.28 4.37 4.49 4.49 4.67 6.70 6.73 6.90 6.90 7.10 7.14 7.14 7.20 7.43 7.65 7.65 7.67
